# Excerpts of the magnetic runs: Yb2Os3S8O24 (part 2 of 3)

These runs are our DFT code's, and start from VASP's structure. Unless another functional is named they are based on r²SCAN, with a Hubbard U where the polymorph has one.

The nominal charges in Yb2Os3S8O24 are Yb +2, Os +4, S +4 and O -2.

Unlike fillings after relaxation of the cell and atoms in r²SCAN+U+D4, polymorph S3. The spin orders are calculated on filling 3
state      atoms  volume (Å³ an atom)  space group  E (eV)        gap (eV)  moments (μB)
filling 1  37     13.908               P1           -82682.43705  0.411     S +0.00,+0.00,+0.00,+0.00,+0.00,+0.00,-0.12,-0.19 Yb +0.99,+0.99 Os +0.41,+0.52,+0.52
filling 2  37     13.909               P1           -82682.43703  0.411     S +0.00,+0.00,+0.00,+0.00,+0.00,+0.00,-0.12,-0.19 Yb +0.99,+0.99 Os +0.41,+0.52,+0.52
filling 3  37     13.912               P1           -82682.43712  0.411     S -0.00,-0.00,-0.00,-0.00,-0.00,-0.00,+0.12,+0.19 Yb +0.99,-0.99 Os -0.41,-0.52,-0.52

The same in HSE06+D4, polymorph S3
state      E (eV)        gap (eV)  moments (μB)
filling 3  -82575.80721  0.532     S -0.00,-0.00,-0.00,-0.00,-0.00,-0.00,-0.11,+0.12 Yb +0.99,-0.99 Os -0.02,-0.58,-0.57
filling 1  -82575.80763  0.529     S +0.00,+0.00,+0.00,+0.00,+0.00,+0.00,+0.11,-0.12 Yb +0.99,+0.99 Os +0.01,+0.58,+0.57

The primitive cell to which the supercells and wavevectors below refer, and its spins, polymorph S3
a =   7.4136   0.0561   0.0457  (Å; length 7.414)
b =  -2.3092   7.3671   0.0348  (Å; length 7.721)
c =  -0.9675  -2.7545   9.3780  (Å; length 9.822)
element  fractional position   moment (μB)
Yb       0.7513 0.8777 0.5427  +0.99
Yb       0.2064 0.1394 0.4532  -0.99
Os       0.4976 0.5005 0.0004  -0.41
Os       0.5004 0.0016 0.0018  -0.52
Os       0.9976 0.5031 0.0029  -0.52


The order that is called the lowest from here on, polymorph S3
ududd in 100/010/001


Our DFT code, HSE06, polymorph S3, the lowest order, run in supercell 100/010/001
Crystal: 37 atoms, lattice volume = 514.731 Å³
Magnetization: -2.0000 μB (143.0000 up, 145.0000 down)
Absolute magnetization: 5.0911 μB (∫|ρ↑−ρ↓|, with the PAW one-centre terms)
E sigma→0 (E₀):  -82569.608863 eV

Our DFT code, HSE06, polymorph S3, a rival (udduu in 100/010/001), run in supercell 100/010/001
Crystal: 37 atoms, lattice volume = 514.731 Å³
Magnetization: 2.0000 μB (145.0000 up, 143.0000 down)
Absolute magnetization: 5.0925 μB (∫|ρ↑−ρ↓|, with the PAW one-centre terms)
E sigma→0 (E₀):  -82569.609006 eV


No Monte Carlo for polymorph S3, as the fit doesn't determine the couplings: it misses an order that is left out by over two fifths of the rms energy
range of the orders' energies, a spin, over k_B (K): 130

The lowest order after its own relaxation in r²SCAN+U+D4, polymorph S3
state         atoms  volume (Å³ an atom)  space group  E (eV)        gap (eV)  moments (μB)
lowest order  37     13.899               P1           -82682.47881  0.556     S -0.00,-0.00,-0.00,-0.00,-0.00,-0.00,-0.09,-0.14 Yb +0.99,-0.99 Os +0.41,-0.68,-0.68



Our DFT code, the lowest of the runs with spin–orbit coupling, polymorph S3. Fully relativistic potentials give this energy a zero of its own.
  R²SCAN+U gives a shell that isn't half full too little orbital moment, in an f shell by several times, so its orbital and total
  moments here are unreliable
Magnetization: |M| = 3.7125 μB,  M = (-3.3921, +1.4759, -0.3131) μB
E sigma→0 (E₀):  -82555.226606 eV
--- Hubbard shell moments (per corrected site; Tr N in electrons; μ in μ_B) ---
  shell 0 (Yb): Tr N=12.9817  μ_S=(-0.8231, +0.3480, -0.0842)  μ_L=(-0.5616, +0.2400, -0.0522)  μ=(-1.3846, +0.5880, -0.1364)
  shell 1 (Yb): Tr N=12.9783  μ_S=(-0.8235, +0.3474, -0.0843)  μ_L=(-0.5590, +0.2336, -0.0512)  μ=(-1.3825, +0.5810, -0.1355)
  shell 2 (Os): Tr N=6.4601  μ_S=(+0.5229, -0.2390, +0.0629)  μ_L=(+0.1936, -0.0878, -0.0178)  μ=(+0.7165, -0.3268, +0.0451)
  shell 3 (Os): Tr N=6.2609  μ_S=(-0.8859, +0.3573, -0.0734)  μ_L=(-0.2800, -0.0627, +0.0247)  μ=(-1.1659, +0.2946, -0.0487)
  shell 4 (Os): Tr N=6.2892  μ_S=(-0.8500, +0.3911, -0.0916)  μ_L=(-0.1041, +0.2659, -0.0261)  μ=(-0.9541, +0.6570, -0.1178)



The lowest order's own cell after that relaxation, and its moments over 0.3 μB, polymorph S3. Some moments turned over or were lost in that relaxation, so this is no longer the lowest order
a =   7.3090   0.0409  -0.0384  (Å; length 7.309)
b =  -2.2914   7.2996  -0.0257  (Å; length 7.651)
c =  -1.0543  -2.8364   9.4869  (Å; length 9.958)
element  fractional position   moment (μB)
Yb       0.7495 0.8537 0.5436  +0.92
Yb       0.2068 0.1551 0.4545  -0.79
Os       0.4978 0.9982 0.9994  -0.63
Os       0.9925 0.4979 0.0039  -0.63

Starting structure, polymorph S4, from a relaxation in r²SCAN+rVV10 that didn't meet its tolerances
atoms  volume (Å³ an atom)
37     13.863

Our DFT code, linear response in r²SCAN+U, polymorph S4, in a first state, with U in = Os 4.0 eV, Yb 4.0 eV, cell repeated 1×1×1
Crystal: 37 atoms, lattice volume = 512.936 Å³
Yb (atom 32 and its equivalents): n₀ = 13.0188, χ₀ = -0.7591 eV⁻¹, χ = -0.1154 eV⁻¹, U = 7.348 eV
Yb (atom 33 and its equivalents): n₀ = 13.0163, χ₀ = -0.6635 eV⁻¹, χ = -0.1112 eV⁻¹, U = 7.482 eV
Os (atom 34 and its equivalents): n₀ = 6.0822, χ₀ = -0.4279 eV⁻¹, χ = -0.1698 eV⁻¹, U = 3.510 eV
Os (atom 35 and its equivalents): n₀ = 6.2737, χ₀ = -0.4514 eV⁻¹, χ = -0.1554 eV⁻¹, U = 4.079 eV
Os (atom 36 and its equivalents): n₀ = 6.7399, χ₀ = -0.5113 eV⁻¹, χ = -0.1765 eV⁻¹, U = 3.680 eV

Our DFT code, linear response in r²SCAN+U, polymorph S4, in the lowest state of the search below, with U in = Os 3.76 eV, Yb 7.42 eV, cell repeated 1×1×1
Crystal: 37 atoms, lattice volume = 512.936 Å³
Yb (atom 32 and its equivalents): n₀ = 12.9784, χ₀ = -0.0086 eV⁻¹, χ = -0.0084 eV⁻¹, U = 2.239 eV
Yb (atom 33 and its equivalents): n₀ = 12.9780, χ₀ = -0.0085 eV⁻¹, χ = -0.0083 eV⁻¹, U = 2.575 eV
Os (atom 34 and its equivalents): n₀ = 6.0910, χ₀ = -0.4173 eV⁻¹, χ = -0.1689 eV⁻¹, U = 3.487 eV
Os (atom 35 and its equivalents): n₀ = 6.2822, χ₀ = -0.3828 eV⁻¹, χ = -0.1538 eV⁻¹, U = 3.836 eV
Os (atom 36 and its equivalents): n₀ = 6.7472, χ₀ = -0.5218 eV⁻¹, χ = -0.1776 eV⁻¹, U = 3.659 eV



Occupation-matrix control in r²SCAN+U, polymorph S4, Yb with 13 electrons: 12 of 12 starts converged (its two orbital bases give 11 distinct high-spin fillings), and the lowest 10 are listed.
  
start                                                                                     above lowest (eV an ion)  gap (eV)  moments (μB)
↑ x3 y3 z3 x(y2-z2) y(z2-x2) z(x2-y2) xyz, ↓ x3 y3 z3 x(y2-z2) y(z2-x2) z(x2-y2) xyz      0.0000                    1.07      O |m| 0.00 to 0.30 S |m| 0.00 to 0.25 Yb -0.99,+0.99 Os |m| 0.27 to 0.70
↑ z3 xz2 yz2 z(x2-y2) xyz x(x2-3y2) y(3x2-y2), ↓ z3 xz2 yz2 z(x2-y2) xyz y(3x2-y2)        0.0001                    1.06      O |m| 0.00 to 0.30 S |m| 0.00 to 0.25 Yb +0.99,+0.99 Os |m| 0.27 to 0.70
↑ z3 xz2 yz2 z(x2-y2) xyz x(x2-3y2) y(3x2-y2), ↓ z3 xz2 yz2 z(x2-y2) xyz x(x2-3y2)        0.0001                    1.06      O |m| 0.00 to 0.30 S |m| 0.00 to 0.25 Yb +0.99,+0.99 Os |m| 0.27 to 0.70
↑ x3 y3 z3 x(y2-z2) y(z2-x2) z(x2-y2) xyz, ↓ x3 y3 z3 x(y2-z2) y(z2-x2) xyz               0.0001                    1.06      O |m| 0.00 to 0.30 S |m| 0.00 to 0.25 Yb +0.99,+0.99 Os |m| 0.27 to 0.70
↑ z3 xz2 yz2 z(x2-y2) xyz x(x2-3y2) y(3x2-y2), ↓ z3 xz2 z(x2-y2) xyz x(x2-3y2) y(3x2-y2)  0.0001                    1.06      O |m| 0.00 to 0.30 S |m| 0.00 to 0.25 Yb +0.99,+0.99 Os |m| 0.27 to 0.70
↑ z3 xz2 yz2 z(x2-y2) xyz x(x2-3y2) y(3x2-y2), ↓ z3 yz2 z(x2-y2) xyz x(x2-3y2) y(3x2-y2)  0.0426                    1.06      O |m| 0.00 to 0.30 S |m| 0.00 to 0.25 Yb +1.00,+1.00 Os |m| 0.27 to 0.70
↑ x3 y3 z3 x(y2-z2) y(z2-x2) z(x2-y2) xyz, ↓ x3 y3 z3 y(z2-x2) z(x2-y2) xyz               0.0430                    1.06      O |m| 0.00 to 0.30 S |m| 0.00 to 0.25 Yb +1.00,+1.00 Os |m| 0.27 to 0.70
↑ x3 y3 z3 x(y2-z2) y(z2-x2) z(x2-y2) xyz, ↓ x3 y3 z3 x(y2-z2) z(x2-y2) xyz               0.0577                    1.07      O |m| 0.00 to 0.30 S |m| 0.00 to 0.25 Yb +1.00,+1.00 Os |m| 0.27 to 0.70
↑ x3 y3 z3 x(y2-z2) y(z2-x2) z(x2-y2) xyz, ↓ x3 y3 z3 x(y2-z2) y(z2-x2) z(x2-y2)          0.0627                    1.07      O |m| 0.00 to 0.30 S |m| 0.00 to 0.25 Yb +1.00,+1.00 Os |m| 0.27 to 0.70
↑ x3 y3 z3 x(y2-z2) y(z2-x2) z(x2-y2) xyz, ↓ x3 z3 x(y2-z2) y(z2-x2) z(x2-y2) xyz         0.1656                    1.07      O |m| 0.00 to 0.30 S |m| 0.00 to 0.25 Yb +0.99,+0.99 Os |m| 0.27 to 0.70

Occupation-matrix control in r²SCAN+U, polymorph S4, Os with 4 electrons on one of the cell's three Os ions, over which the whole cell's energy is shared, while the others start as they last ended: 9 of 9 starts converged (the shell has 5 high-spin fillings), and the lowest 9 are listed
start                     above lowest (eV an ion)  gap (eV)  moments (μB)
↑ z2 xz yz xy, ↓ none     0.0000                    1.06      O |m| 0.00 to 0.30 S |m| 0.00 to 0.25 Yb +0.99,+0.99 Os |m| 0.27 to 0.70
↑ xz yz x2-y2 xy, ↓ none  0.0000                    1.07      O |m| 0.00 to 0.30 S |m| 0.00 to 0.25 Yb +0.99,+0.99 Os |m| 0.27 to 0.70
↑ z2 yz x2-y2 xy, ↓ none  0.0000                    1.07      O |m| 0.00 to 0.30 S |m| 0.00 to 0.25 Yb +0.99,+0.99 Os |m| 0.27 to 0.70
↑ z2 xz x2-y2 xy, ↓ none  0.0000                    1.06      O |m| 0.00 to 0.30 S |m| 0.00 to 0.25 Yb +0.99,+0.99 Os |m| 0.27 to 0.70
↑ z2 xz yz x2-y2, ↓ none  0.0000                    1.06      O |m| 0.00 to 0.30 S |m| 0.00 to 0.25 Yb +0.99,+0.99 Os |m| 0.27 to 0.70
↑ xz yz xy, ↓ xy          0.0000                    1.07      O |m| 0.00 to 0.30 S |m| 0.00 to 0.25 Yb +0.99,+0.99 Os |m| 0.27 to 0.70
↑ yz xy, ↓ yz xy          0.0000                    1.06      O |m| 0.00 to 0.30 S |m| 0.00 to 0.25 Yb +0.99,+0.99 Os |m| 0.27 to 0.70
↑ xz yz xy, ↓ yz          0.0001                    1.06      O |m| 0.00 to 0.30 S |m| 0.00 to 0.25 Yb +0.99,+0.99 Os |m| 0.27 to 0.70
↑ xz xy, ↓ xz xy          0.2128                    0.81      O |m| 0.00 to 0.22 S |m| 0.00 to 0.27 Yb +0.99,+0.99 Os |m| 0.12 to 0.38

Occupation-matrix control in r²SCAN+U, polymorph S4, Os with 5 electrons on two of the cell's three Os ions, over which the whole cell's energy is shared, while the others start as they last ended: 5 of 5 starts converged (the shell has 1 high-spin filling), and the lowest 5 are listed
start                        above lowest (eV an ion)  gap (eV)  moments (μB)
↑ xz yz xy, ↓ xz xy          0.0000                    1.06      O |m| 0.00 to 0.30 S |m| 0.00 to 0.25 Yb +0.99,+0.99 Os |m| 0.27 to 0.70
↑ z2 xz yz xy, ↓ xz          0.0001                    1.07      O |m| 0.00 to 0.30 S |m| 0.00 to 0.25 Yb +0.99,+0.99 Os |m| 0.27 to 0.70
↑ xz yz xy, ↓ yz xy          0.0419                    1.07      O |m| 0.00 to 0.30 S |m| 0.00 to 0.22 Yb +0.99,+0.99 Os |m| 0.26 to 0.71
↑ z2 xz yz xy, ↓ xy          0.0421                    1.10      O |m| 0.00 to 0.29 S |m| 0.00 to 0.23 Yb +0.99,+0.99 Os |m| 0.19 to 0.72
↑ z2 xz yz x2-y2 xy, ↓ none  0.3119                    0.67      O |m| 0.00 to 0.38 S |m| 0.00 to 0.34 Yb +0.99,+0.99 Os |m| 0.76 to 0.86

U-ramping in r²SCAN+U, polymorph S4
share of U  E (eV)        gap (eV)
0           -82689.02799  0.014
0.1         -82687.79032  0.014
0.2         -82686.57006  0.015
0.4         -82684.19971  0.017
0.6         -82681.97553  0.065
0.8         -82679.96041  0.616
1           -82678.03912  0.893

The routes to the ground state at that U, polymorph S4. Each is named for its start, which the run is free to leave. The fillings tried have the nominal charge's count of electrons, or one within an electron of it. Where none of them beat the state that the search began with, an element's lowest filling is that state's
route                          E (eV)        gap (eV)  moments (μB)
lowest of all                  -82678.07132  1.066     O |m| 0.00 to 0.30 S +0.00,+0.00,-0.00,+0.00,+0.00,-0.00,-0.24,+0.25 Yb -0.99,+0.99 Os +0.70,-0.27,+0.46
each element's lowest filling  -82678.07114  1.065     O |m| 0.00 to 0.30 S +0.00,+0.00,-0.00,+0.00,+0.00,-0.00,-0.24,+0.25 Yb +0.99,+0.99 Os +0.70,-0.27,+0.46
Our code's search              -82678.03889  0.894     O |m| 0.00 to 0.29 S +0.00,+0.00,+0.00,+0.00,-0.00,-0.00,+0.19,+0.25 Yb -0.99,+0.99 Os +0.80,-0.27,-0.18
U-ramping                      -82678.03912  0.893     O |m| 0.00 to 0.29 S -0.00,-0.00,-0.00,-0.00,+0.00,+0.00,-0.19,-0.25 Yb +0.99,+0.99 Os -0.80,+0.27,+0.18

Unlike fillings after relaxation of the cell and atoms in r²SCAN+U+D4, polymorph S4. The spin orders are calculated on filling 3
state      atoms  volume (Å³ an atom)  space group  E (eV)        gap (eV)  moments (μB)
filling 1  37     14.023               P1           -82681.47142  1.208     O |m| 0.00 to 0.30 S +0.00,+0.00,-0.00,+0.00,+0.00,-0.00,-0.39,+0.30 Yb +0.99,+0.99 Os +0.75,-0.36,+0.60
filling 2  37     14.023               P1           -82681.47143  1.208     O |m| 0.00 to 0.30 S +0.00,+0.00,-0.00,+0.00,+0.00,-0.00,-0.39,+0.30 Yb +0.99,+0.99 Os +0.75,-0.36,+0.60
filling 3  37     14.023               P1           -82681.47146  1.208     O |m| 0.00 to 0.30 S +0.00,+0.00,-0.00,+0.00,+0.00,-0.00,-0.39,+0.30 Yb +0.99,+0.99 Os +0.75,-0.36,+0.60

The primitive cell to which the supercells and wavevectors below refer, and its spins, polymorph S4
a =   8.0225   0.0572   0.0151  (Å; length 8.023)
b =  -1.9333   8.0491   0.0092  (Å; length 8.278)
c =  -0.7527  -2.7675   8.0156  (Å; length 8.513)
element  fractional position   moment (μB)
Yb       0.9933 0.9450 0.0249  +0.99
Yb       0.5253 0.4961 0.9559  +0.99
Os       0.1711 0.7413 0.4067  +0.75
Os       0.5675 0.0389 0.4626  -0.36
Os       0.9676 0.4000 0.6504  +0.60

Collinear spin orders in r²SCAN+U, polymorph S4: the lowest 14 of 38, each against parallel spins in its own supercell (rows of the matrix on the primitive cell)
supercell    spins       above parallel (meV a primitive cell)  gap (eV)
100/020/001  uduudduddu  -124.832                               1.26
100/011/002  uduudduddu  -124.806                               1.26
100/020/001  uuddudduud  -124.647                               1.26
100/020/001  uduududddu  -124.647                               1.26
101/010/002  uddudduudu  -124.600                               1.27
100/011/002  uddduduuud  -124.590                               1.26
100/020/001  uuuudddddu  -124.587                               1.26
200/010/001  uddudduudu  -124.559                               1.27
100/020/001  uddduduuud  -124.464                               1.26
101/010/002  uuududddud  -124.424                               1.27
101/010/002  uududddudu  -124.422                               1.27
101/010/002  ududududud  -124.186                               1.27
100/010/001  uddud       -116.676                               1.22
100/010/001  uuudu       -116.514                               1.22

The order that is called the lowest from here on, polymorph S4
uduudduddu in 100/011/002
It lies 0.026 meV a primitive cell above uduudduddu in 100/020/001, and is taken because a near-tie goes to the earlier supercell in a fixed list, and to parallel spins.

Heisenberg fit, E = −Σ J s·s′ over pairs of unit spins within 7.0 Å, polymorph S4: 38 orders, rms energy 90.564 meV, rms miss of an order that is left out 3.314 meV
pair   distance (Å)  pairs a cell  J (meV)         error (meV)
Os–Os  3.45–3.45     1             -11.818         0.434
Os–Os  3.70–3.70     1             -45.208         0.434
Os–Os  4.11–4.11     1             -5.226          0.404
Os–Os  5.89–5.91     2             0.420           0.305
Os–Os  6.12–6.30     2             -0.899          0.293
Os–Os  6.84–6.96     2             -0.388          0.218
Os–Yb  4.35–4.35     1             0.072           0.376
Os–Yb  4.64–4.75     3             -0.054          0.182
Os–Yb  4.85–4.85     1             -0.109          0.376
Os–Yb  5.15–5.28     3             0.005           0.218
Os–Yb  5.42–5.60     3             -0.043          0.194
Os–Yb  5.63–5.73     2             0.112           0.230
Os–Yb  5.97–5.97     1             not determined
Os–Yb  6.19–6.32     2             not determined
Os–Yb  6.43–6.56     2             not determined
Os–Yb  6.96–6.97     2             not determined
Yb–Yb  4.50–4.50     1             not determined
Yb–Yb  5.71–5.71     1             not determined
Yb–Yb  6.22–6.22     1             not determined
Yb–Yb  6.65–6.65     1             not determined

Our DFT code, HSE06, polymorph S4, the lowest order, run in supercell 100/011/002
Crystal: 74 atoms, lattice volume = 1037.716 Å³
Magnetization: 0.0000 μB (288.0000 up, 288.0000 down)
Absolute magnetization: 12.1823 μB (∫|ρ↑−ρ↓|, with the PAW one-centre terms)
E sigma→0 (E₀):  -165138.895270 eV

Our DFT code, HSE06, polymorph S4, a rival (uddduduuud in 100/011/002), run in supercell 100/011/002
Crystal: 74 atoms, lattice volume = 1037.716 Å³
Magnetization: 0.0000 μB (288.0000 up, 288.0000 down)
Absolute magnetization: 12.1813 μB (∫|ρ↑−ρ↓|, with the PAW one-centre terms)
E sigma→0 (E₀):  -165138.894744 eV


Classical Monte Carlo on the fitted couplings, without anisotropy, polymorph S4. Those that aren't determined keep the damped fit's own values. The order parameter m is the root of the spins' share in their strongest wavevector, and the other columns are the largest cell's. χ is from the net moment's mean square with nothing subtracted, so in a cell with a net moment it grows with the cell
T (K)  m, 320 spins  m, 1080 spins  m, 4000 spins  C (k_B a spin)  χ (μB/T a spin)  net moment / saturation  wavevector
7.55   0.692         0.685          0.681          0.69            0.01             0.012                    0 0.5 0
10     0.660         0.646          0.642          0.61            0.00856          0.012                    0 0.5 0
12.4   0.638         0.610          0.608          0.62            0.00734          0.012                    0 0.5 0
16.4   0.577         0.543          0.536          0.70            0.00577          0.013                    0 0.5 0
20.3   0.476         0.487          0.440          0.60            0.00507          0.013                    0 0.5 0
27     0.346         0.230          0.146          0.63            0.00327          0.012                    0.1 0.4 0
35.8   0.282         0.174          0.103          0.47            0.0027           0.013                    0.1 0.4 0
47.5   0.262         0.152          0.087          0.48            0.0021           0.013                    0.1 0.4 0.125
58.7   0.244         0.146          0.083          0.42            0.00195          0.014                    0 0.5 0.125

Peaks in that Monte Carlo, polymorph S4
spins  peak of m's variance (K)  maximum of smoothed C (K)  its height (k_B a spin)
320    22.88                     2 (the coldest run)        0.75
1080   22.96                     27                         0.74
4000   23.63                     23.4                       0.88
peak of m's variance for 8 sets of couplings drawn from the fit's errors, each cooled through half as many temperatures, 320 spins (K): 16.47, 16.75, 15.79, 26.02, 16.04, 15.53, 20.31, 28.55
their standard deviation (K): 5.12
m at the lowest temperature (2 K), from the smallest cell to the largest: 0.772, 0.768, 0.766
the largest cell's strongest wavevector at the 28 temperatures below the peak: 0 0.5 0 at 28
its highest m there: 0.766

The lowest order after its own relaxation in r²SCAN+U+D4, polymorph S4. A supercell has its own k-mesh, so this energy doesn't compare with the primitive cell's
state         atoms  volume (Å³ an atom)  space group  E (eV)         gap (eV)  moments (μB)
lowest order  74     14.018               P1           -165362.98488  1.293     O |m| 0.00 to 0.31 S |m| 0.00 to 0.34 Yb +0.99,-0.99,-0.99,+0.99 Os +0.82,+0.36,-0.60,-0.82,-0.36,+0.60


Our DFT code, the lowest of the runs with spin–orbit coupling, polymorph S4. Fully relativistic potentials give this energy a zero of its own.
  R²SCAN+U gives a shell that isn't half full too little orbital moment, in an f shell by several times, so its orbital and total
  moments here are unreliable
Magnetization: |M| = 0.0000 μB,  M = (+0.0000, +0.0000, +0.0000) μB
E sigma→0 (E₀):  -165108.331617 eV
--- Hubbard shell moments (per corrected site; Tr N in electrons; μ in μ_B) ---
  shell 0 (Yb): Tr N=12.9810  μ_S=(-0.0003, +0.8967, +0.0001)  μ_L=(-0.0049, +0.5986, -0.0051)  μ=(-0.0053, +1.4953, -0.0049)
  shell 1 (Yb): Tr N=12.9799  μ_S=(+0.0004, -0.8983, -0.0003)  μ_L=(+0.0039, -0.6115, -0.0007)  μ=(+0.0043, -1.5098, -0.0010)
  shell 2 (Os): Tr N=6.0193  μ_S=(+0.0081, +1.4093, -0.0133)  μ_L=(+0.0300, -0.0125, +0.0375)  μ=(+0.0380, +1.3968, +0.0241)
  shell 3 (Os): Tr N=6.2316  μ_S=(+0.0123, +0.5545, -0.0378)  μ_L=(+0.0300, +0.2182, -0.0879)  μ=(+0.0423, +0.7727, -0.1257)
  shell 4 (Os): Tr N=6.6379  μ_S=(+0.0007, -0.8495, +0.0317)  μ_L=(-0.0654, -0.2005, +0.0469)  μ=(-0.0646, -1.0500, +0.0786)
  (the other shells' lines are left out)



Our DFT code, high-frequency dielectric response in HSE06, polymorph S4
The run left the spins that it started with, so it sets no share of exact exchange, and the final method is HSE06+D4.

On the structure relaxed in HSE06+D4, polymorph S4 (74 atoms, P1, 13.766 Å³ an atom). The gaps are between the points of a coarse k-mesh, and so are upper limits
method and order          E (eV)         gap (eV)  net moment (μB)  moments (μB)
HSE06+D4, lowest order    -165152.20807  1.548     0.0              O |m| 0.00 to 0.38 Yb +0.98,-0.98,-0.98,+0.98 Os +0.76,+0.05,-0.19,-0.76,-0.05,+0.19
HSE06+D4, parallel spins  -165152.19737  1.398     8.0              O |m| 0.00 to 0.38 Yb +0.98,+0.98,+0.98,+0.98 Os +0.76,+0.02,-0.09,+0.76,+0.02,-0.09
runs in which some moments turned over or changed size, to under a third, and which so ended in another state than they started in: that relaxation

The lowest order's own cell after that relaxation, and its moments over 0.3 μB, polymorph S4. Some moments turned over or were lost in that relaxation, so this is no longer the lowest order
a =   7.9130  -0.0180   0.0129  (Å; length 7.913)
b =  -2.7010   5.2677   8.0763  (Å; length 10.014)
c =   1.2630 -10.7073   8.0301  (Å; length 13.443)
element  fractional position   moment (μB)
O        0.4032 0.6344 0.8134  +0.38
Yb       0.9956 0.4847 0.5401  +0.98
Yb       0.5260 0.7256 0.2283  -0.98
Os       0.1669 0.5762 0.8378  +0.76
O        0.4032 0.1344 0.3134  -0.38
Yb       0.9956 0.9847 0.0401  -0.98
Yb       0.5260 0.2256 0.7283  +0.98
Os       0.1669 0.0762 0.3378  -0.76

Our DFT code, HSE06+D4, polymorph S4: the lowest order once more, with slower mixing and whole bands filled, since none of the final hybrid runs ended in it. It is on the structure that r²SCAN+U+D4 relaxed, at 500 eV and on a 2×2×1 k-mesh
Crystal: 74 atoms, lattice volume = 1037.356 Å³
Magnetization: 0.0000 μB (288.0000 up, 288.0000 down)
Absolute magnetization: 12.1206 μB (∫|ρ↑−ρ↓|, with the PAW one-centre terms)
E sigma→0 (E₀):  -165151.517498 eV
gap on that mesh (eV): 1.477
element  moment in r²SCAN+U (μB)  in HSE06 (μB)
O        +0.31                    +0.36
S        +0.34                    +0.15
Yb       +0.99                    +0.98
Yb       -0.99                    -0.98
Os       +0.82                    +0.82
Os       +0.36                    +0.22
Os       -0.60                    -0.47
O        -0.31                    -0.36
S        -0.34                    -0.15
Yb       -0.99                    -0.98
Yb       +0.99                    +0.98
Os       -0.82                    -0.82
Os       -0.36                    -0.22
Os       +0.60                    +0.47

Starting structure, polymorph S5, as r²SCAN+rVV10 relaxed it
atoms  volume (Å³ an atom)
37     14.418

Our DFT code, linear response in r²SCAN+U, polymorph S5, in a first state, with U in = Os 4.0 eV, Yb 4.0 eV, cell repeated 1×1×1
Crystal: 37 atoms, lattice volume = 533.453 Å³
Yb (atom 32 and its equivalents): n₀ = 12.9898, χ₀ = -0.0811 eV⁻¹, χ = -0.0330 eV⁻¹, U = 17.929 eV
Yb (atom 33 and its equivalents): n₀ = 12.9976, χ₀ = -0.3680 eV⁻¹, χ = -0.0474 eV⁻¹, U = 18.378 eV
Os (atom 34 and its equivalents): n₀ = 6.1825, χ₀ = -0.3821 eV⁻¹, χ = -0.1533 eV⁻¹, U = 3.798 eV
Os (atom 35 and its equivalents): n₀ = 6.1627, χ₀ = -0.4960 eV⁻¹, χ = -0.1771 eV⁻¹, U = 3.566 eV
Os (atom 36 and its equivalents): n₀ = 6.7125, χ₀ = -0.5712 eV⁻¹, χ = -0.1815 eV⁻¹, U = 3.671 eV

Our DFT code, linear response in r²SCAN+U, polymorph S5, in the lowest state of the search below, with U in = Os 3.68 eV, Yb 4.0 eV, cell repeated 1×1×1
Crystal: 37 atoms, lattice volume = 533.453 Å³
Yb (atom 32 and its equivalents): n₀ = 12.9912, χ₀ = -0.0290 eV⁻¹, χ = -0.0256 eV⁻¹, U = 4.527 eV
Yb (atom 33 and its equivalents): n₀ = 12.9984, χ₀ = -0.1517 eV⁻¹, χ = -0.0517 eV⁻¹, U = 12.723 eV
Os (atom 34 and its equivalents): n₀ = 6.1842, χ₀ = -0.4043 eV⁻¹, χ = -0.1545 eV⁻¹, U = 3.889 eV
Os (atom 35 and its equivalents): n₀ = 6.1704, χ₀ = -0.5159 eV⁻¹, χ = -0.1764 eV⁻¹, U = 3.661 eV
Os (atom 36 and its equivalents): n₀ = 6.7221, χ₀ = -0.6003 eV⁻¹, χ = -0.1814 eV⁻¹, U = 3.748 eV



Occupation-matrix control in r²SCAN+U, polymorph S5, Yb with 13 electrons: 12 of 12 starts converged (its two orbital bases give 11 distinct high-spin fillings), and the lowest 10 are listed.
  
start                                                                                     above lowest (eV an ion)  gap (eV)  moments (μB)
↑ z3 xz2 yz2 z(x2-y2) xyz x(x2-3y2) y(3x2-y2), ↓ z3 xz2 yz2 z(x2-y2) xyz y(3x2-y2)        0.0000                    0.21      O |m| 0.00 to 0.22 S |m| 0.00 to 0.12 Yb +0.98,-0.97 Os |m| 0.18 to 0.44
↑ z3 xz2 yz2 z(x2-y2) xyz x(x2-3y2) y(3x2-y2), ↓ z3 xz2 z(x2-y2) xyz x(x2-3y2) y(3x2-y2)  0.0000                    0.21      O |m| 0.00 to 0.22 S |m| 0.00 to 0.12 Yb +0.98,-0.97 Os |m| 0.18 to 0.44
↑ x3 y3 z3 x(y2-z2) y(z2-x2) z(x2-y2) xyz, ↓ y3 z3 x(y2-z2) y(z2-x2) z(x2-y2) xyz         0.0002                    0.20      O |m| 0.00 to 0.22 S |m| 0.00 to 0.12 Yb +0.98,+0.97 Os |m| 0.18 to 0.44
↑ x3 y3 z3 x(y2-z2) y(z2-x2) z(x2-y2) xyz, ↓ x3 y3 x(y2-z2) y(z2-x2) z(x2-y2) xyz         0.0004                    0.20      O |m| 0.00 to 0.22 S |m| 0.00 to 0.12 Yb +0.98,+0.97 Os |m| 0.18 to 0.45
↑ z3 xz2 yz2 z(x2-y2) xyz x(x2-3y2) y(3x2-y2), ↓ z3 yz2 z(x2-y2) xyz x(x2-3y2) y(3x2-y2)  0.0093                    0.21      O |m| 0.00 to 0.22 S |m| 0.00 to 0.12 Yb +0.98,-0.97 Os |m| 0.18 to 0.44
↑ z3 xz2 yz2 z(x2-y2) xyz x(x2-3y2) y(3x2-y2), ↓ z3 xz2 yz2 z(x2-y2) xyz x(x2-3y2)        0.0096                    0.20      O |m| 0.00 to 0.22 S |m| 0.00 to 0.12 Yb +0.98,+0.97 Os |m| 0.18 to 0.45
↑ x3 y3 z3 x(y2-z2) y(z2-x2) z(x2-y2) xyz, ↓ x3 z3 x(y2-z2) y(z2-x2) z(x2-y2) xyz         0.0195                    0.17      O |m| 0.00 to 0.22 S |m| 0.00 to 0.12 Yb +0.98,+0.98 Os |m| 0.18 to 0.44
↑ x3 y3 z3 x(y2-z2) y(z2-x2) z(x2-y2) xyz, ↓ x3 y3 z3 x(y2-z2) y(z2-x2) z(x2-y2) xyz      0.0197                    0.17      O |m| 0.00 to 0.22 S |m| 0.00 to 0.12 Yb -0.98,-0.98 Os |m| 0.18 to 0.44
↑ x3 y3 z3 x(y2-z2) y(z2-x2) z(x2-y2) xyz, ↓ x3 y3 z3 y(z2-x2) z(x2-y2) xyz               0.0546                    0.14      O |m| 0.00 to 0.21 S |m| 0.00 to 0.12 Yb +0.98,+0.98 Os |m| 0.18 to 0.44
↑ x3 y3 z3 x(y2-z2) y(z2-x2) z(x2-y2) xyz, ↓ x3 y3 z3 x(y2-z2) z(x2-y2) xyz               0.0641                    0.15      O |m| 0.00 to 0.22 S |m| 0.00 to 0.12 Yb +0.99,+0.98 Os |m| 0.18 to 0.45

Occupation-matrix control in r²SCAN+U, polymorph S5, Os with 5 electrons on two of the cell's three Os ions, over which the whole cell's energy is shared, while the others start as they last ended: 5 of 5 starts converged (the shell has 1 high-spin filling), and the lowest 5 are listed
start                        above lowest (eV an ion)  gap (eV)  moments (μB)
↑ xz yz xy, ↓ xz yz          0.0000                    0.18      O |m| 0.00 to 0.22 S |m| 0.00 to 0.12 Yb +0.98,+0.98 Os |m| 0.50 to 0.70
↑ xz yz xy, ↓ xz xy          0.0175                    0.20      O |m| 0.00 to 0.22 S |m| 0.00 to 0.12 Yb +0.98,+0.97 Os |m| 0.18 to 0.45
↑ z2 xz yz x2-y2 xy, ↓ none  0.1896                    0.07      O |m| 0.00 to 0.26 S |m| 0.00 to 0.25 Yb +0.96,+0.93 Os |m| 0.22 to 0.82
↑ z2 xz yz xy, ↓ xz          0.1970                    0.09      O |m| 0.00 to 0.21 S |m| 0.00 to 0.25 Yb +0.97,+0.94 Os |m| 0.14 to 0.89
↑ z2 xz yz xy, ↓ xy          0.3377                    0.07      O |m| 0.00 to 0.23 S |m| 0.00 to 0.23 Yb +0.95,+0.93 Os |m| 0.40 to 0.77

Occupation-matrix control in r²SCAN+U, polymorph S5, Os with 3 electrons on one of the cell's three Os ions, over which the whole cell's energy is shared, while the others start as they last ended: 12 of 12 starts converged (the shell has 10 high-spin fillings), and the lowest 10 are listed
start                  above lowest (eV an ion)  gap (eV)  moments (μB)
↑ xz yz x2-y2, ↓ none  0.0000                    0.45      Yb +0.98,-0.97 Os |m| 0.20 to 0.64
↑ z2 yz xy, ↓ none     0.0184                    0.44      Yb -0.98,-0.97 Os |m| 0.20 to 0.64
↑ z2 x2-y2 xy, ↓ none  0.0193                    0.44      Yb -0.98,-0.97 Os |m| 0.20 to 0.63
↑ z2 xz yz, ↓ none     0.1138                    0.24      O |m| 0.00 to 0.22 S |m| 0.00 to 0.12 Yb +0.98,-0.97 Os |m| 0.50 to 0.70
↑ z2 xz x2-y2, ↓ none  0.1138                    0.23      O |m| 0.00 to 0.22 S |m| 0.00 to 0.12 Yb -0.98,+0.97 Os |m| 0.50 to 0.70
↑ yz x2-y2 xy, ↓ none  0.1141                    0.22      O |m| 0.00 to 0.22 S |m| 0.00 to 0.12 Yb +0.98,+0.97 Os |m| 0.50 to 0.70
↑ xz yz xy, ↓ none     0.1947                    0.20      O |m| 0.00 to 0.22 S |m| 0.00 to 0.12 Yb +0.98,+0.97 Os |m| 0.18 to 0.45
↑ xz x2-y2 xy, ↓ none  0.1947                    0.20      O |m| 0.00 to 0.22 S |m| 0.00 to 0.12 Yb +0.98,+0.97 Os |m| 0.18 to 0.45
↑ xz xy, ↓ xz          0.1948                    0.20      O |m| 0.00 to 0.22 S |m| 0.00 to 0.12 Yb +0.98,+0.97 Os |m| 0.18 to 0.45
↑ xz xy, ↓ xy          0.1948                    0.20      O |m| 0.00 to 0.22 S |m| 0.00 to 0.11 Yb +0.98,+0.97 Os |m| 0.19 to 0.45

U-ramping in r²SCAN+U, polymorph S5
share of U  E (eV)        gap (eV)
0           -82688.87228  0.0
0.1         -82687.71119  0.0
0.2         -82686.49348  0.0
0.4         -82684.25504  0.0
0.6         -82682.11506  0.0
0.8         -82680.08535  0.041
1           -82678.1777   0.222

The routes to the ground state at that U, polymorph S5. Each is named for its start, which the run is free to leave. The fillings tried have the nominal charge's count of electrons, or one within an electron of it. Where none of them beat the state that the search began with, an element's lowest filling is that state's
route                          E (eV)        gap (eV)  moments (μB)
lowest of all                  -82678.27396  0.447     Yb +0.98,-0.97 Os -0.64,+0.20,+0.49
each element's lowest filling  -82678.09736  0.197     O |m| 0.00 to 0.21 S +0.00,+0.00,-0.00,+0.00,+0.00,-0.00,-0.12,+0.08 Yb +0.98,+0.97 Os +0.45,+0.17,+0.36
Our code's search              -82678.27396  0.447     Yb +0.98,-0.97 Os -0.64,+0.20,+0.49
U-ramping                      -82678.1777   0.222     O |m| 0.00 to 0.22 S +0.00,+0.00,+0.00,+0.00,-0.00,+0.00,+0.12,-0.08 Yb +0.98,+0.97 Os +0.70,+0.55,-0.50

Unlike fillings after relaxation of the cell and atoms in r²SCAN+U+D4, polymorph S5. The spin orders are calculated on filling 3
state                      atoms  volume (Å³ an atom)  space group  E (eV)        gap (eV)  moments (μB)
filling 1                  37     14.454               P1           -82681.27026  0.97      O |m| 0.00 to 0.17 S +0.00,+0.00,-0.00,+0.00,+0.00,+0.00,-0.13,-0.01 Yb +0.98,+0.98 Os +0.52,+0.40,+0.18
filling 2 (stopped short)  37     14.459               P1           -82681.24454  0.947     O |m| 0.00 to 0.17 S +0.00,+0.00,-0.00,+0.00,+0.00,+0.00,-0.11,-0.03 Yb +0.98,+0.98 Os +0.53,+0.42,+0.12
filling 3                  37     14.482               P1           -82681.40237  0.915     O |m| 0.00 to 0.16 S -0.00,-0.00,-0.00,-0.00,+0.00,-0.00,-0.11,+0.10 Yb +0.98,+0.98 Os -0.81,-0.73,+0.73

The same in HSE06+D4, polymorph S5
state      E (eV)        gap (eV)  moments (μB)
filling 3  -82575.36927  1.469     O |m| 0.00 to 0.22 Yb +0.98,+0.98 Os -0.74,-0.56,+0.44
filling 1  -82575.46879  1.506     O |m| 0.00 to 0.22 Yb +0.98,+0.98 Os +0.65,+0.33,-0.09

The primitive cell to which the supercells and wavevectors below refer, and its spins, polymorph S5
a =   8.0716   0.0383  -0.0152  (Å; length 8.072)
b =  -2.1830   8.2156  -0.0136  (Å; length 8.501)
c =  -2.3194  -1.8081   8.0787  (Å; length 8.597)
element  fractional position   moment (μB)
Yb       0.9815 0.9253 0.9820  +0.98
Yb       0.5520 0.5125 0.0362  +0.98
Os       0.2437 0.8266 0.5997  -0.81
Os       0.0199 0.3918 0.5250  -0.73
Os       0.5631 0.0729 0.3478  +0.73

Orders of polymorph S5 that are left out of that ranking and of the fit
supercell    spins       above parallel (meV a primitive cell)  why
100/010/001  uudud       -267.937                               A shell's filling changed, in it or in its cell's parallel start.
100/010/001  uuddu       -387.166                               A shell's filling changed, in it or in its cell's parallel start.
100/010/001  uuddd       -0.119                                 A shell's filling changed, in it or in its cell's parallel start.
100/010/001  udduu       15.184                                 A shell's filling changed, in it or in its cell's parallel start.
100/010/001  ududd       14.969                                 A shell's filling changed, in it or in its cell's parallel start.
100/010/001  ududu       -267.946                               A shell's filling changed, in it or in its cell's parallel start.
100/010/001  udddd       0.573                                  A shell's filling changed, in it or in its cell's parallel start.
100/010/001  uduud       -387.338                               A shell's filling changed, in it or in its cell's parallel start.
100/010/001  uuudd       14.959                                 A shell's filling changed, in it or in its cell's parallel start.
101/011/002  uuddudduud  1.933                                  A shell's filling changed, in it or in its cell's parallel start.
101/011/002  uuduuddudd  -269.400                               A shell's filling changed, in it or in its cell's parallel start.
101/011/002  uuuuuddddd  -387.051                               A shell's filling changed, in it or in its cell's parallel start.
101/011/002  uuududddud  15.544                                 A shell's filling changed, in it or in its cell's parallel start.
101/011/002  uduuududdd  -386.846                               A shell's filling changed, in it or in its cell's parallel start.
100/010/001  uuudu       -267.392                               A shell's filling changed, in it or in its cell's parallel start.
101/011/002  uuuudddddu  0.531                                  A shell's filling changed, in it or in its cell's parallel start.
101/011/002  uuddddduuu  -386.923                               A shell's filling changed, in it or in its cell's parallel start.
200/010/001  uuududddud  -10.291                                A shell's filling changed, in it or in its cell's parallel start.
200/010/001  uuduuddudd  -395.150                               A shell's filling changed, in it or in its cell's parallel start.
100/011/002  uududddudu  -396.636                               A shell's filling changed, in it or in its cell's parallel start.
100/011/002  ududududud  -396.857                               A shell's filling changed, in it or in its cell's parallel start.
100/011/002  uddudduudu  -396.632                               A shell's filling changed, in it or in its cell's parallel start.
100/010/001  uduuu       -0.712                                 A shell's filling changed, in it or in its cell's parallel start.
100/011/002  uduuududdd  -254.471                               A shell's filling changed, in it or in its cell's parallel start.
200/010/001  ududududud  -10.705                                A shell's filling changed, in it or in its cell's parallel start.
100/011/002  uuududddud  -396.785                               A shell's filling changed, in it or in its cell's parallel start.
200/010/001  udduuduudd  -395.333                               A shell's filling changed, in it or in its cell's parallel start.
200/010/001  uuuudddddu  40.047                                 A shell's filling changed, in it or in its cell's parallel start.
100/011/002  uddddduuuu  188.703                                A shell's filling changed, in it or in its cell's parallel start.
200/010/001  uduudduddu  -165.526                               A shell's filling changed, in it or in its cell's parallel start.
200/010/001  ududdduduu  -395.413                               A shell's filling changed, in it or in its cell's parallel start.
101/011/002  uduudduddu  0.893                                  A shell's filling changed, in it or in its cell's parallel start.

The lowest order after its own relaxation in r²SCAN+U+D4, polymorph S5
state         atoms  volume (Å³ an atom)  space group  E (eV)        gap (eV)  moments (μB)
lowest order  37     14.482               P1           -82681.40237  0.915     O |m| 0.00 to 0.16 S -0.00,-0.00,-0.00,-0.00,+0.00,-0.00,-0.11,+0.10 Yb +0.98,+0.98 Os -0.81,-0.73,+0.73

